# A search for the voltage window for S3: Sm4Au3Br11

Its self-consistent runs, the preliminary ones and those for corrections included. Energies and band edges depend on the cutoff and k-points, and different programs and functionals share no zero
| Program | Functional | Cutoff (eV) | Cell | Å³/atom | k-points | Energy (eV) | Pressure (GPa) | Largest force (eV/Å) |
| --- | --- | --- | --- | --- | --- | --- | --- | --- |
| VASP | r2scan+rvv10 (spin, 4f in the core) | 500 | Sm2Br6 | 30.246 | 10 | −154.46553 |  | 0.8828 |
| VASP | r2scan+rvv10 (4f in the core) | 600 | Sm2Br6 | 29.302 | 6 | −154.70060 | 0.059 | 0.0165 |
| VASP | r2scan+rvv10 (4f in the core) | 600 | Sm2Br6 | 29.302 | 28 | −154.70686 | 0.064 | 0.0144 |
| VASP | r2scan+rvv10 (spin) | 500 | Li1Br1 | 20.878 | 10 | −20.60768 |  | 0.0000 |
| VASP | r2scan+rvv10 | 600 | Li1Br1 | 20.242 | 8 | −20.60864 | 0.021 | 0.0000 |
| VASP | r2scan+rvv10 | 600 | Li1Br1 | 20.242 | 29 | −20.61835 | −0.082 | 0.0000 |
